# Optical properties: CsRbZn3AuH9, polymorph S148

The nominal charges in CsRbZn3AuH9 are Cs +1, Rb +1, Zn +2, Au +1 and H -1.

Optical properties of CsRbZn3AuH9 in polymorph S148
Structure: S148 (P1), 30 atoms
Method: independent electrons in r²SCAN+rVV10, shifted by 0.19 eV to HSE06's gap
Left out: excitons, local fields (not in the ±; a field response has them), transitions that need a phonon, spin–orbit coupling in the spectrum, bands over 23 eV up
Not converged: absorption just above the edge, and so its onset and a film's efficiency
Not converged with the k-mesh: the permittivity and index
Not converged with the k-mesh: the birefringence


VASP, diagonal of the static dielectric tensor before the shift (principal values and birefringence use the whole tensor)
     E(ev)        X           Y           Z
    0.000000    3.864407   10.266221    4.483335

VASP, HSE06's levels at the band edges (eV; by the count of electrons each point's lower half is filled, as VASP's occupations are smeared and points of no weight don't set its Fermi level)
 k-point    11 :       0.0000   -0.5000   -0.5000
  band No.  band energies     occupation
     81       0.0220      2.00000
     82       2.0015      0.00000
     83       3.0052      0.00000
     84       3.8377      0.00000
 k-point    12 :      -0.5000   -0.5000   -0.5000
  band No.  band energies     occupation
     81       0.0194      2.00000
     82       1.9849      0.00000
     83       2.9756      0.00000
     84       3.5266      0.00000

Direct transitions in r²SCAN+rVV10, with oscillator strengths f along x, y, z
lowest: 0.802 eV at (-0.5, -0.5, -0.5), (Zn p 38%, Au p 32% and Zn s 10%) → (Au d 31%, Zn p 27% and Zn s 17%), f = 0.0342, 14.3360, 0.0017

First and highest prominent peaks of the mean ε₂ below 11 eV
1.44 eV: 11.51, Zn p → Zn p 10%
5.24 eV: 4.82

Highest prominent peak of the loss function below 23 eV
1.7 eV: 0.55
at the end of that range it is higher, 1.41, so that peak isn't the main loss
the last 2 eV aren't reliable (no local fields, and the bands are running out)

Colour of daylight after 10 µm (CIELAB)
after the shift: L* 0, a* 0, b* 0
with no shift: L* 0, a* 0, b* 0

Values (± is the change between k-meshes, and at least the last digit)
Gap in r²SCAN+rVV10 (eV): 0.79
Gap in HSE06 (eV): 0.97 ± 0.12
Least direct gap after the shift (eV): 0.99 ± 0.12
Gap in HSE06 with r²SCAN's spin–orbit change (eV): 0.97 ± 0.12
Mean electronic permittivity after the shift: 5.82 ± 0.93
Most that the missing bands could add to it, by the sum rule: 0.39
Mean permittivity with no shift: 6.20
Mean index at 1550 nm: 2.509 ± 0.253
Birefringence at 1550 nm without local fields: 1.508 ± 0.741
Energy at which absorption first reaches 1 per µm (eV): 1.19 ± 0.33
Absorption 0.5 eV above the least direct gap (1/µm): 41.0 ± 40.4
Ideal solar efficiency of a 500 nm film (%): 23.2 ± 6.9
Solar limit of a perfect absorber with the same gap (%): 31.4 ± 1.3

Wall time and hardware
Rough PBE steps, only to start the orbitals (for the spectrum), in VASP at 600 eV, 30 atoms of S148 (P1), 19 k-points, 111 bands: 64 s on 60 CPU cores (AMD EPYC)
r²SCAN+rVV10, self-consistent (for the spectrum), in VASP at 600 eV, 30 atoms of S148 (P1), 19 k-points, 111 bands: 162 s on 60 CPU cores (AMD EPYC)
r²SCAN+rVV10, dielectric function at the held density (for the spectrum), in VASP at 600 eV, 30 atoms of S148 (P1), 32 k-points, 240 bands: 255 s on 60 CPU cores (AMD EPYC)
r²SCAN+rVV10, dielectric function at the held density (for the spectrum), in VASP at 600 eV, 30 atoms of S148 (P1), 90 k-points, 240 bands: 941 s on 60 CPU cores (AMD EPYC)
r²SCAN+rVV10, dipoles at single k-points at the held density (for the spectrum), in VASP at 600 eV, 30 atoms of S148 (P1), 4 k-points, 120 bands: 54 s on 60 CPU cores (AMD EPYC)
Rough PBE steps, only to start the orbitals (for HSE06's gap), in VASP at 500 eV, 30 atoms of S148 (P1), 10 k-points, 109 bands: 31 s on 60 CPU cores (Intel(R) Xeon(R) Processor)
r²SCAN, self-consistent (for HSE06's gap), in VASP at 500 eV, 30 atoms of S148 (P1), 10 k-points, 109 bands: 41 s on 60 CPU cores (Intel(R) Xeon(R) Processor)
r²SCAN, continued with the band edges' points (for HSE06's gap), in VASP at 500 eV, 30 atoms of S148 (P1), 12 k-points, 110 bands: 33 s on 60 CPU cores (Intel(R) Xeon(R) Processor)
HSE06, self-consistent from converged r²SCAN orbitals (for HSE06's gap), in VASP at 500 eV, 30 atoms of S148 (P1), 12 k-points, 95 bands: 427 s on 60 CPU cores (Intel(R) Xeon(R) Processor)
Rough PBE steps, only to start the orbitals (for the error bar of HSE06's gap), in VASP at 500 eV, 30 atoms of S148 (P1), 8 k-points, 120 bands: 30 s on 60 CPU cores (AMD EPYC)
r²SCAN, self-consistent (for the error bar of HSE06's gap), in VASP at 500 eV, 30 atoms of S148 (P1), 8 k-points, 120 bands: 51 s on 60 CPU cores (AMD EPYC)
r²SCAN, continued with the band edges' points (for the error bar of HSE06's gap), in VASP at 500 eV, 30 atoms of S148 (P1), 8 k-points, 120 bands: 47 s on 60 CPU cores (AMD EPYC)
HSE06, self-consistent from converged r²SCAN orbitals (for the error bar of HSE06's gap), in VASP at 500 eV, 30 atoms of S148 (P1), 8 k-points, 105 bands: 267 s on 60 CPU cores (AMD EPYC)
Rough PBE steps, only to start the orbitals (for the spin–orbit change), in VASP at 500 eV, 30 atoms of S148 (P1), 8 k-points, 120 bands: 25 s on 60 CPU cores (Intel(R) Xeon(R) Processor)
r²SCAN, self-consistent (for the spin–orbit change), in VASP at 500 eV, 30 atoms of S148 (P1), 8 k-points, 120 bands: 34 s on 60 CPU cores (Intel(R) Xeon(R) Processor)
r²SCAN, continued with the band edges' points (for the spin–orbit change), in VASP at 500 eV, 30 atoms of S148 (P1), 8 k-points, 120 bands: 38 s on 60 CPU cores (Intel(R) Xeon(R) Processor)
Rough PBE steps, only to start the orbitals of spinors (for the spin–orbit change), in VASP at 500 eV, 30 atoms of S148 (P1), 8 k-points, 225 bands: 88 s on 60 CPU cores (Intel(R) Xeon(R) Processor)
r²SCAN with spin–orbit coupling, self-consistent (for the spin–orbit change), in VASP at 500 eV, 30 atoms of S148 (P1), 8 k-points, 225 bands: 122 s on 60 CPU cores (Intel(R) Xeon(R) Processor)
r²SCAN with spin–orbit coupling, continued with the band edges' points (for the spin–orbit change), in VASP at 500 eV, 30 atoms of S148 (P1), 8 k-points, 225 bands: 123 s on 60 CPU cores (Intel(R) Xeon(R) Processor)
